# The linear electro-optic effect: Cs2SrRhCl7, polymorph S1

The nominal charges in Cs2SrRhCl7 are Cs +1, Sr +2, Rh +3 and Cl -1.

The modes are from r²SCAN+rVV10, and the response to a field from r²SCAN, in our DFT code. The log of the vibrations tells of the occupations.

A field changes the inverse of ε∞ by r times the field, which is the linear electro-optic effect. In a field too fast for the crystal to change its shape, r has two parts. The electrons' is −4d/n⁴ along a principal axis, from the second-harmonic tensor d that was calculated with the piezoelectricity. In pm/V, with the light's pairs xx, yy, zz, yz, xz and xy as rows and the field along x, y and z as columns, it is:

```
 0.000   0.041   0.000
 0.000  -0.189   0.000
 0.000   0.033   0.000
 0.000   0.000   0.035
 0.000   0.000   0.000
 0.043   0.000   0.000
```

The ions' part comes from modes that both carry a dipole p and have a Raman tensor R. A field E moves the mode by p·E/ω², which changes ε∞ by 4πR/V times that. The dipoles and tensors are those calculated for the infrared and Raman spectra. Each mode gives the following to r₆₁, the largest entry of the whole, and to its own largest entry, in pm/V:

| cm⁻¹ | Symmetry | Size of p (e/√amu) | Size of R (Å²/√amu) | To r₆₁ | Its largest |
| --- | --- | --- | --- | --- | --- |
| 11.9 | A | 0.0000 | 0.050 | 0.0000 | 0.0001 |
| 15.5 | B | 0.3098 | 0.030 | 1.5928 | 1.5928 |
| 29.0 | A | 0.1200 | 0.238 | 0.0000 | 1.6874 |
| 32.4 | B | 0.0147 | 0.261 | 0.0000 | 0.1531 |
| 33.6 | A | 0.0003 | 0.349 | 0.0000 | 0.0040 |
| 36.5 | B | 0.3032 | 0.096 | 0.9020 | 0.9020 |
| 44.2 | A | 0.0001 | 0.106 | 0.0000 | 0.0002 |
| 47.1 | A | 0.0157 | 0.056 | 0.0000 | 0.0169 |
| 52.1 | A | 0.0003 | 0.021 | 0.0000 | 0.0001 |
| 52.3 | B | 0.0114 | 0.212 | 0.0000 | 0.0369 |
| 57.0 | A | 0.0142 | 0.199 | 0.0000 | 0.0451 |
| 58.7 | B | 0.0605 | 0.044 | -0.0321 | 0.0321 |
| 63.8 | A | 0.0004 | 0.107 | 0.0000 | 0.0004 |
| 67.5 | A | 0.1189 | 0.075 | 0.0000 | 0.0856 |
| 69.7 | B | 0.1785 | 0.003 | 0.0000 | 0.0046 |
| 71.7 | A | 0.0668 | 0.309 | 0.0000 | 0.1654 |
| 73.9 | B | 0.0830 | 0.154 | 0.0000 | 0.0977 |
| 75.8 | A | 0.1720 | 0.336 | 0.0000 | 0.4709 |
| 76.6 | B | 0.1277 | 0.110 | 0.0000 | 0.0996 |
| 76.7 | B | 0.0139 | 0.064 | -0.0014 | 0.0059 |
| 78.8 | B | 0.0133 | 0.135 | 0.0000 | 0.0121 |
| 79.0 | A | 0.2539 | 0.275 | 0.0000 | 0.4994 |
| 100.7 | B | 0.2400 | 0.111 | 0.0000 | 0.1096 |
| 103.8 | B | 0.0454 | 0.155 | -0.0269 | 0.0269 |
| 104.1 | A | 0.1271 | 0.147 | 0.0000 | 0.0940 |
| 104.3 | A | 0.0004 | 0.037 | 0.0000 | 0.0000 |
| 113.1 | B | 0.2197 | 0.114 | 0.0000 | 0.0817 |
| 113.9 | A | 0.0000 | 0.004 | 0.0000 | 0.0000 |
| 116.4 | B | 0.4041 | 0.082 | 0.1002 | 0.1002 |
| 129.7 | B | 0.1894 | 0.029 | 0.0000 | 0.0134 |
| 143.5 | A | 0.0439 | 0.731 | 0.0000 | 0.0731 |
| 148.7 | A | 0.0005 | 1.117 | 0.0000 | 0.0011 |
| 149.8 | B | 0.0110 | 0.013 | 0.0003 | 0.0003 |
| 153.9 | A | 0.0312 | 0.060 | 0.0000 | 0.0031 |
| 155.5 | B | 0.0180 | 1.504 | 0.0000 | 0.0469 |
| 164.1 | A | 0.0022 | 0.144 | 0.0000 | 0.0005 |
| 164.8 | B | 0.0050 | 0.338 | 0.0025 | 0.0025 |
| 170.3 | A | 0.0946 | 0.144 | 0.0000 | 0.0205 |
| 172.3 | B | 0.0189 | 2.153 | 0.0000 | 0.0574 |
| 186.8 | B | 0.0837 | 0.007 | -0.0007 | 0.0007 |
| 188.3 | A | 0.0102 | 2.524 | 0.0000 | 0.0275 |
| 188.4 | A | 0.0042 | 2.366 | 0.0000 | 0.0099 |
| 188.8 | B | 0.0072 | 0.016 | 0.0000 | 0.0001 |
| 196.6 | A | 0.0004 | 0.575 | 0.0000 | 0.0002 |
| 196.8 | B | 0.2228 | 0.006 | -0.0015 | 0.0015 |
| 198.1 | A | 0.2229 | 0.277 | 0.0000 | 0.0766 |
| 204.6 | B | 0.0312 | 0.216 | 0.0000 | 0.0067 |
| 206.0 | A | 0.2967 | 0.988 | 0.0000 | 0.2843 |
| 212.1 | B | 0.1735 | 0.299 | 0.0000 | 0.0482 |
| 215.7 | A | 0.0863 | 2.634 | 0.0000 | 0.1995 |
| 237.0 | B | 0.4606 | 0.091 | 0.0000 | 0.0311 |
| 274.2 | B | 0.0146 | 1.997 | -0.0160 | 0.0160 |
| 274.2 | A | 0.0005 | 0.009 | 0.0000 | 0.0000 |
| 286.1 | A | 0.0092 | 3.596 | 0.0000 | 0.0173 |
| 287.1 | B | 0.2188 | 0.051 | 0.0000 | 0.0057 |
| 307.7 | B | 0.2183 | 0.011 | 0.0000 | 0.0011 |
| 308.6 | A | 0.0193 | 5.435 | 0.0000 | 0.0460 |
| 311.0 | A | 0.0003 | 0.364 | 0.0000 | 0.0000 |
| 312.4 | B | 0.4953 | 0.063 | 0.0132 | 0.0132 |
| 321.1 | B | 0.0222 | 0.459 | 0.0000 | 0.0041 |
| 322.3 | A | 0.4464 | 0.168 | 0.0000 | 0.0299 |
| 324.3 | B | 0.4304 | 0.078 | 0.0000 | 0.0133 |
| 326.5 | A | 0.0073 | 2.435 | 0.0000 | 0.0065 |

Together with the electrons' part, the tensor at zero strain is:

```
 0.000   1.889   0.000
 0.000  -0.903   0.000
 0.000  -0.479   0.000
 0.021   0.000   0.166
 0.000  -0.009   0.000
 2.576   0.000  -0.003
```

So r₆₁ is 0.043 from the electrons plus 2.532 from the ions, or 2.576 pm/V. The bound on d gives an error of 0.026, an error of 1.71 Å² in each atom's Raman slopes 19.403, the tests of the frequencies 0.257 and the error of ε∞ 0.041, which is 19.405 in quadrature. A slow field also strains the crystal, which adds a part that isn't included. The light's frequency is taken as zero.

The error bars are numerical, and rounded up. They leave out the functional's own error, which is usually the larger, and all effects of temperature.
